# The filling of voids for F1-1: BaMgZnCd2O5

Its self-consistent runs, the preliminary ones and those for corrections included. Energies and band edges depend on the cutoff and k-points, and different programs and functionals share no zero
| Program | Functional | Cutoff (eV) | Cell | Å³/atom | k-points | Energy (eV) | Pressure (GPa) | Largest force (eV/Å) |
| --- | --- | --- | --- | --- | --- | --- | --- | --- |
| VASP | r2scan+rvv10 (spin) | 500 | Ba2Mg2Cd4Zn2O10 | 13.489 | 15 | −256.34918 |  | 0.0315 |
| VASP | r2scan+rvv10 | 600 | Ba2Mg2Cd4Zn2O10 | 13.491 | 9 | −256.33425 | 0.018 | 0.0081 |
| VASP | r2scan+rvv10 (spin) | 500 | Ba2Mg2Cd4Zn2O10H2 | 14.158 | 9 | −261.85884 |  | 1.6197 |
| VASP | r2scan+rvv10 | 600 | Ba2Mg2Cd4Zn2O10H2 | 14.070 | 9 | −262.34371 | −0.023 | 0.0172 |
| VASP | r2scan+rvv10 | 600 | Ba2Mg2Cd4Zn2O10H2 | 14.070 | 51 | −262.27877 | 0.027 | 0.0429 |
| VASP | r2scan+rvv10 (spin) | 500 | Ba2Mg2Cd4Zn2O10H2 | 13.507 | 12 | −261.95503 |  | 1.3567 |
| VASP | r2scan+rvv10 | 600 | Ba2Mg2Cd4Zn2O10H2 | 13.457 | 18 | −262.00342 | −0.091 | 0.0306 |
| VASP | r2scan+rvv10 (spin) | 500 | Ba2Mg2Cd4Zn2O10H2 | 14.070 | 9 | −262.34582 |  | 0.0426 |
| VASP | r2scan+rvv10 | 600 | Ba2Mg2Cd4Zn2O10H2 | 14.066 | 16 | −262.31884 | −0.010 | 0.0043 |
| VASP | r2scan+rvv10 | 600 | Ba2Mg2Cd4Zn2O10H2 | 14.066 | 51 | −262.27880 | 0.037 | 0.0413 |
| VASP | r2scan+rvv10 (spin) | 500 | Ba2Mg2Cd4Zn2O10H2 | 14.066 | 16 | −262.31897 |  | 0.0495 |
| VASP | r2scan+rvv10 | 500 | Ba2Mg2Cd4Zn2O10H2 | 14.066 | 16 | −262.31898 |  | 0.0485 |
| VASP | r2scan+rvv10 | 600 | Ba2Mg2Cd4Zn2O10H2 | 14.065 | 48 | −262.29759 | −0.006 | 0.0040 |
| VASP | r2scan+rvv10 (spin) | 500 | Cd1O1 | 13.003 | 16 | −28.12849 |  | 0.0000 |
| VASP | r2scan+rvv10 | 600 | Cd1O1 | 12.897 | 35 | −28.12960 | −0.056 | 0.0000 |
| VASP | r2scan+rvv10 (spin) | 500 | Cd1O1 | 12.897 | 29 | −28.13166 |  | 0.0000 |
| VASP | r2scan+rvv10 | 500 | Cd1O1 | 12.897 | 29 | −28.13166 |  | 0.0000 |
| VASP | r2scan+rvv10 | 600 | Cd1O1 | 12.897 | 145 | −28.12978 | −0.031 | 0.0000 |
| VASP | r2scan+rvv10 (spin) | 500 | Mg1O1 | 9.263 | 16 | −15.89598 |  | 0.0000 |
| VASP | r2scan+rvv10 | 600 | Mg1O1 | 9.173 | 16 | −15.89379 | 0.041 | 0.0000 |
| VASP | r2scan+rvv10 | 600 | Mg1O1 | 9.173 | 47 | −15.89402 | 0.042 | 0.0000 |
| VASP | r2scan+rvv10 (spin) | 500 | Zn2O2 | 11.788 | 21 | −35.15906 |  | 0.0176 |
| VASP | r2scan+rvv10 | 600 | Zn2O2 | 11.757 | 10 | −35.15202 | −0.087 | 0.0009 |
| VASP | r2scan+rvv10 | 600 | Zn2O2 | 11.757 | 48 | −35.15797 | −0.015 | 0.0007 |
| VASP | r2scan+rvv10 (spin) | 500 | Ba8H16O16 | 12.642 | 6 | −444.67482 |  | 0.2156 |
| VASP | r2scan+rvv10 | 600 | Ba8H16O16 | 12.150 | 5 | −444.95022 | 0.039 | 0.0319 |
| VASP | r2scan+rvv10 | 600 | Ba8H16O16 | 12.150 | 20 | −444.95213 | −0.038 | 0.0313 |
| VASP | r2scan+rvv10 (spin) | 500 | Ba3Zn3O6 | 16.781 | 7 | −169.81212 |  | 0.0660 |
| VASP | r2scan+rvv10 | 600 | Ba3Zn3O6 | 16.633 | 6 | −169.81288 | −0.020 | 0.0132 |
| VASP | r2scan+rvv10 | 600 | Ba3Zn3O6 | 16.633 | 19 | −169.81698 | −0.026 | 0.0138 |
| VASP | r2scan+rvv10 | 600 | Ba2Mg2Cd4Zn2O10H2 | 14.065 | 25 | −262.30792 | 0.045 | 0.0079 |
